# Local structure and the atoms' vibrations: Eu3Nb4CrO16, polymorph S4

The nominal charges in Eu3Nb4CrO16 are Eu +3, Nb +5, Cr +3 and O -2.

Local structure and the atoms' vibrations of polymorph S4: near contacts, from the learned potential's harmonic phonons
| Pair | Contacts in the primitive cell | Mean length (Å) | Static variance (Å²) | Thermal σ² at 20 K (Å²) | At 300 K | Range of lengths (Å) | Range of σ² at 300 K |
| --- | --- | --- | --- | --- | --- | --- | --- |
| Cr–O | 12 | 1.989 | 0.0003 | 0.0029 | 0.0038 | 1.964 to 2.012 | 0.0033 to 0.0044 |
| Nb–O | 48 | 2.013 | 0.0205 | 0.0025 | 0.0036 | 1.838 to 2.251 | 0.0020 to 0.0065 |
| Eu–O | 48 | 2.396 | 0.0042 | 0.0033 | 0.0061 | 2.315 to 2.507 | 0.0045 to 0.0089 |

The atoms' vibrations in S4, where β is the reduced partition function ratio for a nominal isotope one unit heavier than the element's mean mass
| Element | Kinetic energy at 300 K (meV) | Mean force constant (N/m) | 1000 ln β per mass unit at 300 K | At 600 K |
| --- | --- | --- | --- | --- |
| O | 54.36 | 224 | 35.46 | 9.70 |
| Cr | 46.44 | 336 | 5.59 | 1.46 |
| Nb | 45.49 | 545 | 2.76 | 0.74 |
| Eu | 40.60 | 226 | 0.46 | 0.12 |

Limits and warnings
The motion is harmonic, so the peaks are symmetric. These values have no error bar of their own.
The potential has no spins, so magnetic order, its heat capacity and its coupling to the lattice are left out.
No separate long-range electric term is added to the phonons, so the splitting of longitudinal from transverse optical modes is missing at Γ and rough near it.
Neutrons are strongly absorbed by natural Eu, and that absorption is left out.

Wall time and hardware
The phonons, the pair distributions and the neutron spectra together, in the learned potential, for S4 (48 atoms in the cell): 28 s on one H100 and 20 CPU cores, both shared with up to five other calculations.
